# Excerpts of the magnetic runs: Tl2GaRhF6 (part 1 of 3)

The nominal charges in Tl2GaRhF6 are Tl +1, Ga +1, Rh +3 and F -1.

Starting structure, polymorph S880, as r²SCAN+rVV10 relaxed it
atoms  volume (Å³ an atom)
10     15.212

Our DFT code, linear response in r²SCAN+U, polymorph S880, in a first state, with U in = Rh 4.0 eV, cell repeated 2×2×2
Crystal: 80 atoms, lattice volume = 1216.963 Å³
Rh (atom 7 and its equivalents): n₀ = 8.0447, χ₀ = -0.0338 eV⁻¹, χ = -0.0286 eV⁻¹, U = 5.417 eV

Our DFT code, linear response in r²SCAN+U, polymorph S880, in the lowest state of the search below, with U in = Rh 5.42 eV, cell repeated 2×2×2
Crystal: 80 atoms, lattice volume = 1216.963 Å³
Rh (atom 7 and its equivalents): n₀ = 8.0427, χ₀ = -0.0274 eV⁻¹, χ = -0.0239 eV⁻¹, U = 5.379 eV

U by element, polymorph S880. The U used comes from the state before the last search, as the mean over that element's sites, and the last column is how far it moves when recalculated in that search's lowest state.
This polymorph's U lies far from those of the other polymorphs and may be wrong, which would also change the cells relaxed with it and their couplings
element  U used (eV)  from             change (eV)
Rh       5.42         linear response  -0.04

Occupation-matrix control in r²SCAN+U, polymorph S880, Rh with 6 electrons: 9 of 9 starts converged (the shell has 5 high-spin fillings), and the lowest 9 are listed
start                         above lowest (eV an ion)  gap (eV)  moments (μB)
↑ z2 xz yz x2-y2 xy, ↓ xz     0.0000                    4.50      Rh +1.65
↑ z2 xz yz x2-y2 xy, ↓ yz     0.0000                    4.50      Rh +1.65
↑ z2 xz yz x2-y2 xy, ↓ xy     0.0000                    4.50      Rh +1.65
↑ z2 xz yz xy, ↓ xz yz        0.0000                    4.50      Rh +1.65
↑ z2 xz yz xy, ↓ xz xy        0.0000                    4.50      Rh +1.65
↑ z2 xz yz x2-y2 xy, ↓ x2-y2  0.8057                    3.06      Rh +1.61
↑ z2 xz yz x2-y2 xy, ↓ z2     1.1504                    2.78      Rh +1.63
↑ z2 xz yz, ↓ z2 xz yz        2.2711                    2.57      Rh +0.00
↑ xz yz xy, ↓ xz yz xy        3.6788                    0.00      Rh +0.00

Our DFT code, U-ramping in r²SCAN+U, polymorph S880 (some columns)
ramp step   1: up U = 0.0000 eV  F+E_penalty+E_count = -37984.47925828 eV  (n_scf = 19, accepted)
ramp step   2: up U = 0.2500 eV  F+E_penalty+E_count = -37984.44814595 eV  (n_scf = 8, accepted)
ramp step   3: up U = 0.5000 eV  F+E_penalty+E_count = -37984.41787009 eV  (n_scf = 8, accepted)
ramp step   4: up U = 1.0000 eV  F+E_penalty+E_count = -37984.35968972 eV  (n_scf = 9, accepted)
ramp step   5: up U = 1.5000 eV  F+E_penalty+E_count = -37984.30445967 eV  (n_scf = 9, accepted)
ramp step   6: up U = 2.2500 eV  F+E_penalty+E_count = -37984.22664856 eV  (n_scf = 10, accepted)
ramp step   7: up U = 3.0000 eV  F+E_penalty+E_count = -37984.15428069 eV  (n_scf = 9, accepted)
ramp step   8: up U = 3.7500 eV  F+E_penalty+E_count = -37984.08677331 eV  (n_scf = 9, accepted)
ramp step   9: up U = 4.5000 eV  F+E_penalty+E_count = -37984.02362564 eV  (n_scf = 9, accepted)
ramp step  10: up U = 5.2500 eV  F+E_penalty+E_count = -37983.96440497 eV  (n_scf = 9, accepted)
ramp step  11: up U = 5.4200 eV  F+E_penalty+E_count = -37983.95148778 eV  (n_scf = 8, accepted)

The routes to the ground state at that U, polymorph S880. Each is named for its start, which the run is free to leave. The fillings tried have the nominal charge's count of electrons, or one within an electron of it. Where none of them beat the state that the search began with, an element's lowest filling is that state's
route                          E (eV)        gap (eV)  moments (μB)
lowest of all                  -37983.95149  4.499     Rh +1.65
each element's lowest filling  -37983.95149  4.498     Rh +1.65
Our code's search              -37983.95149  4.498     Rh +1.65
U-ramping                      -37983.95149  4.499     Rh +1.65

The state that goes on, after relaxation of the cell and atoms in r²SCAN+U+D4, polymorph S880
state      atoms  volume (Å³ an atom)  space group  E (eV)        gap (eV)  moments (μB)
filling 1  10     15.871               Fm-3m        -37984.94509  4.711     Rh +1.68

The primitive cell to which the supercells and wavevectors below refer, and its spins, polymorph S880
a =   0.0005   3.5076  -4.9611  (Å; length 6.076)
b =  -3.0400  -1.7551  -4.9616  (Å; length 6.078)
c =  -3.0392   1.7540   4.9615  (Å; length 6.077)
element  fractional position   moment (μB)
Rh       0.0008 0.9983 0.9987  +1.68

Collinear spin orders in r²SCAN+U, polymorph S880: the lowest 10 of 10, each against parallel spins in its own supercell (rows of the matrix on the primitive cell)
supercell    spins  above parallel (meV a primitive cell)  gap (eV)
100/011/002  ud     -1.925                                 4.06
102/013/004  uudd   -1.915                                 4.17
100/012/004  udud   -1.669                                 4.15
100/012/003  uud    -1.591                                 4.14
111/020/002  uuud   -1.443                                 4.04
102/013/004  uuud   -1.438                                 4.11
100/013/004  udud   -1.422                                 4.17
100/010/002  ud     -1.408                                 4.25
100/012/004  uuud   -1.187                                 4.13
100/010/003  uud    -0.938                                 4.14

The order that is called the lowest from here on, polymorph S880
ud in 100/011/002

Heisenberg fit, E = −Σ J s·s′ over pairs of unit spins within 9.72 Å, polymorph S880: 10 orders, rms energy 1.521 meV, rms miss of an order that is left out 0.001 meV
pair   distance (Å)  pairs a cell  J (meV)  error (meV)
Rh–Rh  6.08–6.08     6             -0.241   0.000
Rh–Rh  8.59–8.60     3             0.006    0.000

Our DFT code, HSE06, polymorph S880, the lowest order, run in supercell 100/011/002
Crystal: 20 atoms, lattice volume = 317.425 Å³
Magnetization: 0.0000 μB (98.0000 up, 98.0000 down)
Absolute magnetization: 4.0803 μB (∫|ρ↑−ρ↓|, with the PAW one-centre terms)
E sigma→0 (E₀):  -75869.867258 eV

Our DFT code, HSE06, polymorph S880, a rival (uu in 100/011/002), run in supercell 100/011/002
Crystal: 20 atoms, lattice volume = 317.425 Å³
Magnetization: 4.0000 μB (100.0000 up, 96.0000 down)
Absolute magnetization: 4.1268 μB (∫|ρ↑−ρ↓|, with the PAW one-centre terms)
E sigma→0 (E₀):  -75869.859201 eV

That rival above the lowest order, polymorph S880. It is the closest among the orders that fit one supercell with the lowest, kept their moments before the hybrid and differ from it in the fitted pairs' alignments. The hybrid's difference is rounded to a hundredth of a meV
functional  meV a primitive cell
r²SCAN+U    1.925
HSE06       4.030
other orders that lie below that rival in r²SCAN+U and weren't run in HSE06: 9, the nearest within 0.011 meV of the lowest

Classical Monte Carlo on the fitted couplings, without anisotropy, polymorph S880. The order parameter m is the root of the spins' share in their strongest wavevector, and the other columns are the largest cell's. χ is from the net moment's mean square with nothing subtracted, so in a cell with a net moment it grows with the cell
T (K)  m, 512 spins  m, 1728 spins  m, 4096 spins  C (k_B a spin)  χ (μB/T a spin)  net moment / saturation  wavevector
0.428  0.892         0.596          0.890          0.93            0.0385           0.002                    0.5 0 0.5
0.568  0.858         0.574          0.856          1.05            0.0372           0.003                    0.5 0 0.5
0.753  0.814         0.546          0.810          1.10            0.0351           0.003                    0.5 0 0.5
1      0.749         0.500          0.741          0.91            0.0386           0.004                    0.5 0 0.5
1.33   0.577         0.402          0.602          1.87            0.0394           0.004                    0.5 0 0.5
1.76   0.230         0.137          0.096          0.94            0.0448           0.005                    0.062 0.562 0.5
2.18   0.192         0.114          0.079          0.75            0.0375           0.005                    0.062 0.562 0.5
2.89   0.165         0.098          0.068          0.52            0.0454           0.007                    0.438 0.562 0

Peaks in that Monte Carlo, polymorph S880
spins  peak of m's variance (K)  maximum of smoothed C (K)  its height (k_B a spin)
512    1.29                      1.33                       2.10
1728   1.42                      1.42                       2.36
4096   1.42                      1.42                       1.98
peak of m's variance for 8 sets of couplings drawn from the fit's errors, each cooled through half as many temperatures, 512 spins (K): 1.42, 1.46, 1.45, 1.47, 1.32, 1.47, 1.46, 1.42
their standard deviation (K): 0.05
m at the lowest temperature (0.226 K), from the smallest cell to the largest: 0.938, 0.629, 0.938
the largest cell's strongest wavevector at the 26 temperatures below the peak: 0.5 0 0.5 at 26
its highest m there: 0.938

The lowest order after its own relaxation in r²SCAN+U+D4, polymorph S880. A supercell has its own k-mesh, so this energy doesn't compare with the primitive cell's
state         atoms  volume (Å³ an atom)  space group  E (eV)        gap (eV)  moments (μB)
lowest order  20     15.871               Fm-3m        -75969.89268  4.184     Rh +1.68,-1.68



Our DFT code, the lowest of the runs with spin–orbit coupling, polymorph S880. Fully relativistic potentials give this energy a zero of its own.
  R²SCAN+U gives a shell that isn't half full too little orbital moment, in an f shell by several times, so its orbital and total
  moments here are unreliable
Magnetization: |M| = 0.0000 μB,  M = (-0.0000, +0.0000, -0.0000) μB
E sigma→0 (E₀):  -75816.345247 eV
--- Hubbard shell moments (per corrected site; Tr N in electrons; μ in μ_B) ---
  shell 0 (Rh): Tr N=8.0340  μ_S=(-0.0000, +1.3426, +1.3426)  μ_L=(-0.0000, +0.1623, +0.1623)  μ=(-0.0000, +1.5049, +1.5049)
  shell 1 (Rh): Tr N=8.0340  μ_S=(+0.0000, -1.3426, -1.3426)  μ_L=(+0.0000, -0.1623, -0.1623)  μ=(+0.0000, -1.5049, -1.5049)

Our DFT code, high-frequency dielectric tensor by linear response in HSE06, polymorph S880, and the hybrid's share of exact exchange
  3.128   -0.000   -0.000
 -0.000    3.129   -0.000
 -0.000   -0.000    3.129
3 / trace = 3 / 9.386 = 0.32

On the structure relaxed in r2SCAN+EpsX+D4, polymorph S880 (20 atoms, Fm-3m, 15.684 Å³ an atom). The gaps are between the points of a coarse k-mesh, and so are upper limits
method and order                E (eV)        gap (eV)  net moment (μB)  moments (μB)
r2SCAN+EpsX+D4, lowest order    -75947.16741  4.486     0.0              Rh +1.69,-1.69
r2SCAN+EpsX+D4, parallel spins  -75947.16279  4.457     4.0              Rh +1.69,+1.69
HSE06+D4, lowest order          -75874.73468  2.842     0.0              Rh +1.67,-1.67

The lowest order's own cell after that relaxation, and its moments over 0.3 μB, polymorph S880
a =   0.0001   3.4974  -4.9452  (Å; length 6.057)
b =  -6.0587  -0.0001  -0.0000  (Å; length 6.059)
c =   0.0002   6.9795   4.9344  (Å; length 8.548)
element  fractional position   moment (μB)
Rh       0.0004 0.9984 0.0003  +1.69
Rh       0.5004 0.4984 0.5003  -1.69

Starting structure, polymorph S2, as r²SCAN+rVV10 relaxed it
atoms  volume (Å³ an atom)
40     15.581

Our DFT code, linear response in r²SCAN+U, polymorph S2, in a first state, with U in = Rh 4.0 eV, cell repeated 2×1×1
Crystal: 80 atoms, lattice volume = 1246.507 Å³
Rh (atom 28 and its equivalents): n₀ = 7.7237, χ₀ = -0.2440 eV⁻¹, χ = -0.1292 eV⁻¹, U = 3.448 eV
Rh (atom 29 and its equivalents): n₀ = 7.9021, χ₀ = -0.1915 eV⁻¹, χ = -0.1059 eV⁻¹, U = 4.028 eV
Rh (atom 30 and its equivalents): n₀ = 7.7408, χ₀ = -0.2560 eV⁻¹, χ = -0.1334 eV⁻¹, U = 3.415 eV
Rh (atom 31 and its equivalents): n₀ = 7.8279, χ₀ = -0.2164 eV⁻¹, χ = -0.1127 eV⁻¹, U = 4.083 eV

Our DFT code, linear response in r²SCAN+U, polymorph S2, in the lowest state of the search below, with U in = Rh 3.74 eV, cell repeated 2×1×1
Crystal: 80 atoms, lattice volume = 1246.507 Å³
Rh (atom 28 and its equivalents): n₀ = 7.7900, χ₀ = -0.2843 eV⁻¹, χ = -0.1265 eV⁻¹, U = 4.162 eV
Rh (atom 29 and its equivalents): n₀ = 8.0791, χ₀ = -0.3156 eV⁻¹, χ = -0.1272 eV⁻¹, U = 4.498 eV
Rh (atom 30 and its equivalents): n₀ = 7.9315, χ₀ = -0.3902 eV⁻¹, χ = -0.1484 eV⁻¹, U = 4.026 eV
Rh (atom 31 and its equivalents): n₀ = 7.8995, χ₀ = -0.3964 eV⁻¹, χ = -0.1512 eV⁻¹, U = 3.938 eV

U by element, polymorph S2. The U used comes from the state before the last search, as the mean over that element's sites, and the last column is how far it moves when recalculated in that search's lowest state
element  U used (eV)  from             change (eV)
Rh       3.74         linear response  0.42

Occupation-matrix control in r²SCAN+U, polymorph S2, Rh with 7 electrons on three of the cell's four Rh ions, over which the whole cell's energy is shared, while the others start as they last ended: 12 of 12 starts converged (the shell has 10 high-spin fillings), and the lowest 10 are listed
start                            above lowest (eV an ion)  gap (eV)  moments (μB)
↑ z2 xz yz xy, ↓ xz yz xy        0.0000                    1.24      Rh |m| 0.02 to 1.25
↑ xz yz x2-y2 xy, ↓ xz yz xy     0.1357                    0.00      Rh |m| 0.30 to 1.25
↑ z2 xz yz x2-y2 xy, ↓ z2 xy     0.3661                    1.49      Rh |m| 1.42 to 1.71
↑ z2 xz yz x2-y2 xy, ↓ z2 x2-y2  0.3770                    1.42      Rh |m| 1.42 to 1.71
↑ z2 xz yz x2-y2 xy, ↓ yz x2-y2  0.3771                    1.42      Rh |m| 1.42 to 1.71
↑ z2 xz yz x2-y2 xy, ↓ x2-y2 xy  0.4256                    1.57      Rh |m| 1.42 to 1.71
↑ z2 xz yz x2-y2 xy, ↓ yz xy     0.4380                    1.60      Rh |m| 1.42 to 1.71
↑ z2 xz yz x2-y2 xy, ↓ z2 yz     0.4380                    1.61      Rh |m| 1.42 to 1.71
↑ z2 xz yz x2-y2 xy, ↓ xz xy     0.5321                    1.28      Rh |m| 1.37 to 1.74
↑ z2 xz yz x2-y2 xy, ↓ z2 xz     0.5321                    1.28      Rh |m| 1.37 to 1.74

Occupation-matrix control in r²SCAN+U, polymorph S2, Rh with 6 electrons on one of the cell's four Rh ions, over which the whole cell's energy is shared, while the others start as they last ended: 9 of 9 starts converged (the shell has 5 high-spin fillings), and the lowest 9 are listed
start                         above lowest (eV an ion)  gap (eV)  moments (μB)
↑ z2 xz yz xy, ↓ xz yz        0.0000                    1.41      Rh |m| 0.08 to 1.68
↑ xz yz xy, ↓ xz yz xy        0.0000                    1.41      Rh |m| 0.08 to 1.68
↑ z2 yz xy, ↓ z2 yz xy        0.0000                    1.41      Rh |m| 0.08 to 1.68
↑ z2 xz yz xy, ↓ yz xy        0.0003                    1.40      Rh |m| 0.08 to 1.68
↑ z2 xz yz x2-y2 xy, ↓ yz     0.1971                    1.42      Rh |m| 1.42 to 1.71
↑ z2 xz yz x2-y2 xy, ↓ xy     0.1972                    1.42      Rh |m| 1.42 to 1.71
↑ z2 xz yz x2-y2 xy, ↓ z2     0.3940                    1.46      Rh |m| 1.45 to 1.68
↑ z2 xz yz x2-y2 xy, ↓ x2-y2  0.3940                    1.45      Rh |m| 1.45 to 1.68
↑ z2 xz yz x2-y2 xy, ↓ xz     0.3943                    1.46      Rh |m| 1.45 to 1.68

Our DFT code, U-ramping in r²SCAN+U, polymorph S2 (some columns)
ramp step   1: up U = 0.0000 eV  F+E_penalty+E_count = -151939.21973568 eV  (n_scf = 36, accepted)
ramp step   2: up U = 0.2500 eV  F+E_penalty+E_count = -151938.69814724 eV  (n_scf = 11, accepted)
ramp step   3: up U = 0.5000 eV  F+E_penalty+E_count = -151938.17992405 eV  (n_scf = 11, accepted)
ramp step   4: up U = 1.0000 eV  F+E_penalty+E_count = -151937.15355970 eV  (n_scf = 12, accepted)
ramp step   5: up U = 1.5000 eV  F+E_penalty+E_count = -151936.14073937 eV  (n_scf = 12, accepted)
ramp step   6: up U = 2.2500 eV  F+E_penalty+E_count = -151934.64755828 eV  (n_scf = 12, accepted)
ramp step   7: up U = 3.0000 eV  F+E_penalty+E_count = -151933.18715958 eV  (n_scf = 16, accepted)
ramp step   8: up U = 3.7400 eV  F+E_penalty+E_count = -151931.78084878 eV  (n_scf = 16, accepted)

The routes to the ground state at that U, polymorph S2. Each is named for its start, which the run is free to leave. The fillings tried have the nominal charge's count of electrons, or one within an electron of it. Where none of them beat the state that the search began with, an element's lowest filling is that state's
route                          E (eV)         gap (eV)  moments (μB)
lowest of all                  -151932.43389  1.923     Rh -0.96,+0.97,-0.93,+0.92
each element's lowest filling  -151931.99961  1.783     Rh +0.01,-0.03,-0.02,+0.03
Our code's search              -151932.43389  1.923     Rh -0.96,+0.97,-0.93,+0.92
U-ramping                      -151931.78085  1.452     Rh +0.00,-0.00,+0.00,-0.00

Unlike fillings after relaxation of the cell and atoms in r²SCAN+U+D4, polymorph S2. The spin orders are calculated on filling 1
state      atoms  volume (Å³ an atom)  space group  E (eV)         gap (eV)  moments (μB)
filling 1  40     16.514               P1           -151935.97833  1.281     Rh +0.14,+1.39,+0.48,+1.31
filling 2  40     16.515               P1           -151935.53596  0.0       Rh +0.14,+1.41,+0.59,+0.53
filling 3  40     16.622               Pm           -151935.5743   1.467     Rh +1.60,+0.02,+1.53,+1.94

The same in HSE06+D4, polymorph S2
state      E (eV)         gap (eV)  moments (μB)
filling 1  -151747.44949  1.345     Rh +0.51,+1.13,+0.61,+1.10
filling 3  -151747.22668  0.921     Rh +1.38,+0.27,+1.64,+1.88
filling 2  -151747.4933   0.0       Rh +0.45,+1.20,+0.43,+0.42

The primitive cell to which the supercells and wavevectors below refer, and its spins, polymorph S2
a =   5.5400   0.2989  -0.0165  (Å; length 5.548)
b =   0.8602   8.9426  -0.1567  (Å; length 8.985)
c =  -0.0384  -0.2350  13.4073  (Å; length 13.409)
element  fractional position   moment (μB)
Rh       0.0316 0.6449 0.2424  +1.39
Rh       0.3640 0.3764 0.7343  +0.48
Rh       0.2542 0.6661 0.7454  +1.31
smaller moments, which no order below turns over: Rh +0.14
The search's lowest state had opposed moments. At least one of them, on Rh, is too small in this relaxed state to count among these spins, so every order below may lie above a state that keeps it.


The order that is called the lowest from here on, polymorph S2
udu (sizes changed) in 100/010/001

Heisenberg fit, E = −Σ J s·s′ over pairs of unit spins within 7.0 Å, polymorph S2: 4 orders, rms energy 71.882 meV, rms miss of an order that is left out 0.023 meV
pair   distance (Å)  pairs a cell  J (meV)         error (meV)
Rh–Rh  2.58–2.58     1             not determined
Rh–Rh  5.55–5.55     3             not determined
Rh–Rh  5.92–5.92     1             not determined
Rh–Rh  6.32–6.32     1             not determined
Rh–Rh  6.51–6.51     1             41.649          0.030
Rh–Rh  6.80–6.80     1             -0.119          0.030
Rh–Rh  6.85–6.85     1             -0.103          0.030

Our DFT code, HSE06, polymorph S2, the lowest order, run in supercell 100/010/001
Crystal: 40 atoms, lattice volume = 660.572 Å³
Magnetization: 2.0000 μB (197.0000 up, 195.0000 down)
Absolute magnetization: 5.2208 μB (∫|ρ↑−ρ↓|, with the PAW one-centre terms)
E sigma→0 (E₀):  -151739.243954 eV

Our DFT code, HSE06, polymorph S2, a rival (udd in 100/010/001), run in supercell 100/010/001
Crystal: 40 atoms, lattice volume = 660.572 Å³
Magnetization: 0.0000 μB (196.0000 up, 196.0000 down)
Absolute magnetization: 5.0358 μB (∫|ρ↑−ρ↓|, with the PAW one-centre terms)
E sigma→0 (E₀):  -151739.388157 eV

That rival above the lowest order, polymorph S2. It is the closest among the orders that fit one supercell with the lowest, kept their moments before the hybrid and differ from it in the fitted pairs' alignments. The hybrid's difference is rounded to a hundredth of a meV
functional  meV a primitive cell
r²SCAN+U    227.682
HSE06       -144.200
other orders that lie below that rival in r²SCAN+U and weren't run in HSE06: 10, the nearest within 0.087 meV of the lowest
the r²SCAN+U row takes each order's height over its own supercell's parallel start, and one of those runs lost a spin or changed its size, so that row doesn't compare spin orders alone

No Monte Carlo for polymorph S2, as the fit doesn't determine the couplings: the nearest pair's is undetermined, or its error is over half of the largest
range of the orders' energies, a spin, over k_B (K): 323

The lowest order after its own relaxation in r²SCAN+U+D4, polymorph S2
state         atoms  volume (Å³ an atom)  space group  E (eV)         gap (eV)  moments (μB)
lowest order  40     16.777               P1           -151936.39609  1.704     Rh +0.14,+1.39,-1.28,+1.29



Our DFT code, the lowest of the runs with spin–orbit coupling, polymorph S2. Fully relativistic potentials give this energy a zero of its own.
  R²SCAN+U gives a shell that isn't half full too little orbital moment, in an f shell by several times, so its orbital and total
  moments here are unreliable
Magnetization: |M| = 1.9972 μB,  M = (-0.4947, +1.7021, -0.9203) μB
E sigma→0 (E₀):  -151630.196320 eV
--- Hubbard shell moments (per corrected site; Tr N in electrons; μ in μ_B) ---
  shell 0 (Rh): Tr N=7.9549  μ_S=(-0.0407, +0.1379, -0.0794)  μ_L=(-0.1027, +0.0910, -0.0289)  μ=(-0.1434, +0.2289, -0.1083)
  shell 1 (Rh): Tr N=7.9300  μ_S=(-0.4168, +1.4593, -0.7814)  μ_L=(-0.0349, +0.1762, -0.0886)  μ=(-0.4517, +1.6355, -0.8699)
  shell 2 (Rh): Tr N=7.9404  μ_S=(+0.3829, -1.3524, +0.7224)  μ_L=(+0.0534, -0.1577, +0.0974)  μ=(+0.4363, -1.5101, +0.8198)
  shell 3 (Rh): Tr N=7.9270  μ_S=(-0.3823, +1.3560, -0.7255)  μ_L=(-0.0535, +0.1637, -0.1053)  μ=(-0.4358, +1.5197, -0.8308)

Our DFT code, high-frequency dielectric tensor by linear response in HSE06, polymorph S2, and the hybrid's share of exact exchange
  6.826    0.268    0.004
  0.268    3.408   -0.004
  0.004   -0.004    3.018
3 / trace = 3 / 13.252 = 0.226
Our DFT code warned that the k-mesh looks too coarse for this response.


The lowest order's own cell after that relaxation, and its moments over 0.3 μB, polymorph S2
a =   5.5556   0.3139  -0.0663  (Å; length 5.565)
b =   0.9002   8.7493  -0.0562  (Å; length 8.796)
c =  -0.1683  -0.0683  13.2355  (Å; length 13.237)
element  fractional position   moment (μB)
Rh       0.2029 0.3483 0.2448  +1.02
Rh       0.0198 0.6238 0.2389  +0.68
Rh       0.4054 0.3852 0.7393  -0.65
Rh       0.1987 0.6661 0.7470  +0.68

Starting structure, polymorph S3, as r²SCAN+rVV10 relaxed it
atoms  volume (Å³ an atom)
40     15.534

Our DFT code, linear response in r²SCAN+U, polymorph S3, in a first state, with U in = Rh 4.0 eV, cell repeated 2×1×1
Crystal: 80 atoms, lattice volume = 1242.734 Å³
Rh (atom 28 and its equivalents): n₀ = 7.7508, χ₀ = -0.2475 eV⁻¹, χ = -0.1320 eV⁻¹, U = 3.341 eV
Rh (atom 29 and its equivalents): n₀ = 7.8689, χ₀ = -0.1974 eV⁻¹, χ = -0.1081 eV⁻¹, U = 3.975 eV
Rh (atom 30 and its equivalents): n₀ = 7.8401, χ₀ = -0.2166 eV⁻¹, χ = -0.1129 eV⁻¹, U = 4.080 eV
Rh (atom 31 and its equivalents): n₀ = 7.7389, χ₀ = -0.2581 eV⁻¹, χ = -0.1339 eV⁻¹, U = 3.431 eV

Our DFT code, linear response in r²SCAN+U, polymorph S3, in the lowest state of the search below, with U in = Rh 3.71 eV, cell repeated 2×1×1
Crystal: 80 atoms, lattice volume = 1242.734 Å³
The response gave no U.

U by element, polymorph S3. The U used comes from the state before the last search, as the mean over that element's sites, and the last column is how far it moves when recalculated in that search's lowest state
element  U used (eV)  from             change (eV)
Rh       3.71         linear response  no usable value

Occupation-matrix control in r²SCAN+U, polymorph S3, Rh with 7 electrons on two of the cell's four Rh ions, over which the whole cell's energy is shared, while the others start as they last ended: 12 of 12 starts converged (the shell has 10 high-spin fillings), and the lowest 10 are listed
start                            above lowest (eV an ion)  gap (eV)  moments (μB)
↑ z2 xz yz xy, ↓ xz yz xy        0.0000                    1.11      Rh |m| 0.29 to 1.28
↑ xz yz x2-y2 xy, ↓ xz yz xy     0.0000                    1.12      Rh |m| 0.29 to 1.28
↑ z2 xz yz x2-y2 xy, ↓ xz x2-y2  0.1851                    1.15      Rh |m| 0.35 to 1.67
↑ z2 xz yz x2-y2 xy, ↓ xz yz     0.3626                    1.50      Rh |m| 1.45 to 1.68
↑ z2 xz yz x2-y2 xy, ↓ yz xy     0.3626                    1.50      Rh |m| 1.45 to 1.68
↑ z2 xz yz x2-y2 xy, ↓ z2 xz     0.3626                    1.50      Rh |m| 1.45 to 1.68
↑ z2 xz yz x2-y2 xy, ↓ z2 yz     0.3626                    1.50      Rh |m| 1.45 to 1.68
↑ z2 xz yz x2-y2 xy, ↓ yz x2-y2  0.3626                    1.51      Rh |m| 1.45 to 1.68
↑ z2 xz yz x2-y2 xy, ↓ z2 x2-y2  0.3626                    1.50      Rh |m| 1.45 to 1.68
↑ z2 xz yz x2-y2 xy, ↓ z2 xy     0.5052                    1.27      Rh |m| 1.39 to 1.68

Occupation-matrix control in r²SCAN+U, polymorph S3, Rh with 6 electrons on two of the cell's four Rh ions, over which the whole cell's energy is shared, while the others start as they last ended: 9 of 9 starts converged (the shell has 5 high-spin fillings), and the lowest 9 are listed
start                         above lowest (eV an ion)  gap (eV)  moments (μB)
↑ z2 xz yz, ↓ z2 xz yz        0.0000                    1.43      Rh |m| 0.17 to 1.48
↑ xz yz xy, ↓ xz yz xy        0.0002                    1.42      Rh |m| 0.17 to 1.48
↑ z2 xz yz xy, ↓ yz xy        0.1418                    1.39      Rh |m| 0.17 to 1.68
↑ z2 xz yz xy, ↓ xz yz        0.1419                    1.39      Rh |m| 0.17 to 1.68
↑ z2 xz yz x2-y2 xy, ↓ z2     0.1970                    1.41      Rh |m| 0.23 to 1.58
↑ z2 xz yz x2-y2 xy, ↓ yz     0.2620                    1.50      Rh |m| 1.45 to 1.68
↑ z2 xz yz x2-y2 xy, ↓ x2-y2  0.2620                    1.50      Rh |m| 1.45 to 1.68
↑ z2 xz yz x2-y2 xy, ↓ xy     0.3406                    1.43      Rh |m| 1.47 to 1.68
↑ z2 xz yz x2-y2 xy, ↓ xz     0.3407                    1.43      Rh |m| 1.47 to 1.68

The routes to the ground state at that U, polymorph S3. Each is named for its start, which the run is free to leave. The fillings tried have the nominal charge's count of electrons, or one within an electron of it. Where none of them beat the state that the search began with, an element's lowest filling is that state's
route                          E (eV)         gap (eV)  moments (μB)
lowest of all                  -151932.45158  2.144     Rh +0.97,-0.97,+0.92,-0.92
each element's lowest filling  -151931.98285  2.035     Rh +0.32,-0.32,+0.02,-0.02
Our code's search              -151932.45158  2.144     Rh +0.97,-0.97,+0.92,-0.92
U-ramping                      not converged            none

Unlike fillings after relaxation of the cell and atoms in r²SCAN+U+D4, polymorph S3. The spin orders are calculated on filling 1
state                      atoms  volume (Å³ an atom)  space group  E (eV)         gap (eV)  moments (μB)
filling 1                  40     16.347               P1           -151936.02357  1.222     Rh +0.13,+1.47,+1.28,+0.54
filling 2 (stopped short)  40     15.534               P1           -151934.3084   1.185     Rh +1.48,+0.16,+0.32,+1.29
filling 3 (stopped short)  40     15.534               P1           -151934.44766  1.11      Rh +0.28,+1.27,+1.29,+0.32

The primitive cell to which the supercells and wavevectors below refer, and its spins, polymorph S3
a =   5.5102  -0.0465  -0.1099  (Å; length 5.512)
b =   0.1935   8.9145  -0.0809  (Å; length 8.917)
c =   1.4653   0.8052  13.2726  (Å; length 13.378)
element  fractional position   moment (μB)
Rh       0.7828 0.3319 0.2507  +1.47
Rh       0.7318 0.6435 0.7398  +1.28
Rh       0.8167 0.3584 0.7508  +0.54
smaller moments, which no order below turns over: Rh +0.13
The search's lowest state had opposed moments. At least one of them, on Rh, is too small in this relaxed state to count among these spins, so every order below may lie above a state that keeps it.

